# Phonons of RbVCl3 in DFT: KRbTlV3Cl9

Calculated with VASP (r²SCAN+rVV10) and phonopy.

## The displacements

| Run | Atom | Displacement (Å) | Energy above the undisplaced cell (meV) | Restoring force over displacement (eV/Å²) | Electronic steps |
| --- | --- | --- | --- | --- | --- |
| 1 | Cl 1 | −0.0200 0.0000 0.0001 | 0.70 | 3.454 | 44 |
| 2 | Cl 1 | −0.0012 0.0000 0.0200 | 0.89 | 4.130 | 54 |
| 3 | Cl 1 | 0.0085 0.0156 0.0091 | 1.42 | 6.125 | 43 |
| 4 | Cl 13 | 0.0085 0.0156 0.0091 | 0.78 | 3.510 | 43 |
| 5 | Cl 13 | −0.0200 0.0000 0.0001 | 1.44 | 6.790 | 41 |
| 6 | V 37 | 0.0085 0.0156 0.0091 | 1.90 | 9.100 | 39 |
| 7 | V 37 | −0.0200 0.0000 0.0001 | 1.74 | 8.561 | 35 |
| 8 | V 43 | 0.0085 0.0156 0.0091 | 1.94 | 9.243 | 6 |
| 9 | V 43 | −0.0200 0.0000 0.0001 | 1.67 | 8.290 | 33 |
| 10 | Rb 49 | 0.0085 0.0156 0.0091 | 0.36 | 1.315 | 39 |
| 11 | Rb 49 | −0.0200 0.0000 0.0001 | 0.32 | 1.568 | 42 |
| 12 | Cl 1 | 0.0200 −0.0000 −0.0001 | 0.74 | 3.214 | 39 |
| 13 | Cl 1 | 0.0012 0.0000 −0.0200 | 0.93 | 4.138 | 48 |
| 14 | Cl 1 | −0.0085 −0.0156 −0.0091 | 1.30 | 6.528 | 5 |
| 15 | Cl 13 | −0.0085 −0.0156 −0.0091 | 0.73 | 3.564 | 46 |
| 16 | Cl 13 | 0.0200 −0.0000 −0.0001 | 1.35 | 7.030 | 5 |
| 17 | Rb 49 | −0.0085 −0.0156 −0.0091 | 0.38 | 1.478 | 45 |
| 18 | Rb 49 | 0.0200 −0.0000 −0.0001 | 0.30 | 1.317 | 43 |
| 19 | V 37 | −0.0085 −0.0156 −0.0091 | 1.91 | 9.106 | 37 |
| 20 | V 37 | 0.0200 −0.0000 −0.0001 | 1.73 | 8.539 | 41 |
| 21 | V 43 | −0.0085 −0.0156 −0.0091 | 1.94 | 9.243 | 42 |
| 22 | V 43 | 0.0200 −0.0000 −0.0001 | 1.65 | 8.284 | 39 |

## The run that the report quotes

```
DAV:  29    -0.706811360808E+03   -0.77337E-05   -0.37148E-05  1472   0.280E-02    0.206E-01
DAV:  30    -0.706811377630E+03   -0.16822E-04   -0.45911E-05  1984   0.403E-02    0.118E-01
DAV:  31    -0.706811380198E+03   -0.25685E-05   -0.20979E-05  1744   0.232E-02    0.880E-02
DAV:  32    -0.706811377732E+03    0.24664E-05   -0.13683E-05  1456   0.179E-02    0.103E-01
DAV:  33    -0.706811374095E+03    0.36367E-05   -0.60005E-06  1136   0.160E-02    0.171E-01
DAV:  34    -0.706811368731E+03    0.53642E-05   -0.85934E-06  1328   0.187E-02    0.171E-01
DAV:  35    -0.706811368223E+03    0.50787E-06   -0.80878E-06  1344   0.198E-02
   1 F= -.70681137E+03 E0= -.70681137E+03  d E =-.195225E-31  mag=    35.9991
```

```
  FREE ENERGIE OF THE ION-ELECTRON SYSTEM (eV)
  ---------------------------------------------------
  free  energy   TOTEN  =      -706.81136822 eV

  energy  without entropy=     -706.81136822  energy(sigma->0) =     -706.81136822
 POSITION                                       TOTAL-FORCE (eV/Angst)
 -----------------------------------------------------------------------------------
     -0.00013      8.63544     16.85476        -0.002060     -0.003668      0.001373
      0.35577      8.63544     10.74755        -0.003223     -0.004426      0.001292
    -11.32073      1.69115      4.70404        -0.002629     -0.001437      0.001010
    -11.67664      1.69115     10.81125        -0.021409     -0.014534     -0.009454
     -5.66043      5.16330     10.77940        -0.002589     -0.005255      0.001362
     -5.30453      5.16330      4.67220        -0.002884     -0.005989      0.001048
     -5.66043      1.78099     10.77940        -0.002060      0.003668      0.001373
     -5.30453      1.78099      4.67220        -0.003223      0.004426      0.001292
      0.71168      5.25314      4.64035        -0.002589      0.005255      0.001362
      0.35577      5.25314     10.74755        -0.002884      0.005989      0.001048
     -5.66043      8.72528     10.77940        -0.002629      0.001437      0.001010
     -6.01634      8.72528     16.88661        -0.021409      0.014534     -0.009454
     -2.57173      0.00000     10.56871        -0.053764      0.000000      0.023845
     -2.21582      0.00000      4.46151        -0.000173      0.000000     -0.002835
     -8.23203      3.47215      4.49336         0.004565      0.000791     -0.002421
     -8.58793      3.47215     10.60056         0.005216      0.000827     -0.001786
     -2.57173      6.94429     10.56871         0.004565     -0.000791     -0.002421
     -2.21582      6.94429      4.46151         0.005216     -0.000827     -0.001786
      4.23681      8.72528     13.64942        -0.018696     -0.011371     -0.012667
      4.59272      8.72528      7.54221         0.000122      0.002145     -0.001666
     -7.08379      1.78099      1.49870         0.003934      0.004877     -0.001176
     -7.43970      1.78099      7.60591         0.005111      0.005637     -0.001114
     -1.42349      5.25314      7.57406         0.002591      0.004408     -0.001502
     -1.77939      5.25314     13.68127         0.002802      0.005089     -0.001195
     -7.79560      5.16330     13.71311         0.002591     -0.004408     -0.001502
     -7.43970      5.16330      7.60591         0.002802     -0.005089     -0.001195
     -1.42349      8.63544      7.57406         0.003934     -0.004877     -0.001176
     -1.77939      8.63544     13.68127         0.005111     -0.005637     -0.001114
     -1.42349      1.69115      7.57406        -0.018696      0.011371     -0.012667
     -1.06758      1.69115      1.46686         0.000122     -0.002145     -0.001666
      1.14811      6.94429     13.86011        -0.003535     -0.000199      0.002694
      1.50401      6.94429      7.75290        -0.004142     -0.000205      0.002110
    -10.17250      0.00000      1.70939        -0.001630      0.000000      0.002075
    -10.52840      0.00000      7.81659        -0.050935      0.000000      0.025017
     -4.51219      3.47215      7.78475        -0.003535      0.000199      0.002694
     -4.86810      3.47215     13.89195        -0.004142      0.000205      0.002110
     -0.55386      0.00000      9.16091         0.171168     -0.000000     -0.009952
     -0.17795      0.00000      3.05360         0.001071     -0.000000      0.000294
     -6.19416      3.47215      3.08545         0.000080      0.000022      0.000532
     -6.55006      3.47215      9.19265        -0.001278      0.000046     -0.000757
     -0.53386      6.94429      9.16081         0.000080     -0.000022      0.000532
     -0.88976      6.94429     15.26801        -0.001278     -0.000046     -0.000757
      0.00000      0.00000      0.00000         0.011423     -0.000000      0.003278
     -0.35591      0.00000      6.10721         0.011468     -0.000000      0.003907
     -6.37211      3.47215      6.13905        -0.000664     -0.000337      0.000045
     -6.72802      3.47215     12.24626        -0.000645      0.000270      0.000081
     -0.71181      6.94429     12.21441        -0.000664      0.000337      0.000045
     -0.35591      6.94429      6.10720        -0.000645     -0.000270      0.000081
     -4.46449      0.00000      7.64928        -0.006972      0.000000     -0.002900
     -4.10859      0.00000      1.54207        -0.003155      0.000000      0.001597
      1.19581      3.47215     13.72464         0.001041      0.001328     -0.000512
      1.55171      3.47215      7.61743         0.002270     -0.001023      0.001473
     -4.46449      6.94429      7.64928         0.001041     -0.001328     -0.000512
     -4.82040      6.94429     13.75648         0.002270      0.001023      0.001473
     -8.27973      6.94429      4.62883        -0.000559     -0.005020      0.000874
     -8.63564      6.94429     10.73603        -0.001722     -0.002659     -0.001186
     -8.27973      0.00000      4.62883         0.000901     -0.000000      0.001594
     -8.63564      0.00000     10.73603        -0.002798      0.000000     -0.002839
     -2.61943      3.47215     10.70418        -0.000559      0.005020      0.000874
     -2.26352      3.47215      4.59698        -0.001722      0.002659     -0.001186
 -----------------------------------------------------------------------------------
    total drift:                               -0.000932      0.000038     -0.000583
```

## Frequencies at the wave vectors that the supercell holds, in THz

(0.000, −0.333, −0.333): 0.21 1.09 1.16 1.60 1.81 1.82 2.18 2.31 2.47 2.58 3.82 3.88 3.89 4.13 4.14 4.79 4.83 4.95 4.96 5.62 6.46 6.78 6.79 7.01 7.07 7.52 7.84 9.05 9.07 9.97

(0.500, 0.333, −0.167): 1.10 1.10 1.63 1.64 1.80 1.89 2.23 2.32 2.37 2.41 3.01 3.04 3.84 3.87 4.82 4.85 4.93 4.94 5.69 5.71 5.79 5.79 7.31 7.32 7.95 8.03 8.15 8.21 9.34 9.37

(0.500, 0.000, 0.500): 1.14 1.27 1.51 1.62 2.02 2.17 2.17 2.19 2.55 2.58 3.18 3.23 3.79 3.83 4.70 4.71 4.97 5.00 5.64 5.66 5.91 5.92 7.23 7.23 7.90 8.01 8.30 8.44 9.14 9.17

Further known sources of error: the electrons' incomplete convergence; the phonons' missing dipole–dipole term.
